# Phonons of YbSe in DFT: Yb4Pb3Se3N12

Calculated with VASP (r²SCAN+rVV10) and phonopy.

## The displacements

| Run | Atom | Displacement (Å) | Energy above the undisplaced cell (meV) | Restoring force over displacement (eV/Å²) | Electronic steps |
| --- | --- | --- | --- | --- | --- |
| 1 | Se 1 | 0.0115 0.0115 0.0115 | 1.40 | 6.831 | 5 |
| 2 | Yb 17 | 0.0115 0.0115 0.0115 | 1.19 | 5.956 | 5 |
| 3 | Se 1 | −0.0115 −0.0115 −0.0115 | 1.41 | 6.836 | 5 |
| 4 | Yb 17 | −0.0115 −0.0115 −0.0115 | 1.21 | 5.978 | 5 |

## The run that the report quotes

```
       N       E                     dE             d eps       ncg     rms          rms(c)
DAV:   1    -0.854719478933E+03   -0.85472E+03   -0.59700E-04  9624   0.603E-02    0.388E-02
DAV:   2    -0.854719478688E+03    0.24507E-06   -0.16885E-05  7672   0.612E-02    0.332E-02
DAV:   3    -0.854719477679E+03    0.10097E-05   -0.20785E-06  6744   0.156E-02    0.328E-02
DAV:   4    -0.854719475705E+03    0.19733E-05   -0.12869E-06  6560   0.122E-02    0.292E-02
DAV:   5    -0.854719466787E+03    0.89181E-05   -0.12704E-06  6384   0.185E-02
   1 F= -.85471947E+03 E0= -.85468188E+03  d E =-.751775E-01
```

```
  FREE ENERGIE OF THE ION-ELECTRON SYSTEM (eV)
  ---------------------------------------------------
  free  energy   TOTEN  =      -854.71946679 eV

  energy  without entropy=     -854.64428924  energy(sigma->0) =     -854.68187801
 POSITION                                       TOTAL-FORCE (eV/Angst)
 -----------------------------------------------------------------------------------
      5.76990      5.76990      5.76990         0.078936      0.078936      0.078936
      0.00000      2.89072      2.89072         0.000235     -0.004797     -0.004797
      0.00000      5.78145      5.78145        -0.005006     -0.000621     -0.000621
     -0.00000      8.67217      8.67217         0.000487     -0.004931     -0.004931
      2.89072      0.00000      2.89072        -0.004797      0.000235     -0.004797
      2.89072      2.89072      5.78145        -0.004931     -0.004931      0.000487
      2.89072      5.78145      8.67217         0.000346      0.000358      0.000313
     -2.89072      2.89072      5.78145         0.000313      0.000346      0.000358
      5.78145      0.00000      5.78145        -0.000621     -0.005006     -0.000621
      5.78145      2.89072      8.67217         0.000358      0.000346      0.000313
     -0.00000     -0.00000      5.78145        -0.000621     -0.000621     -0.005006
     -0.00000      2.89072      8.67217         0.000358      0.000313      0.000346
      8.67217      0.00000      8.67217        -0.004931      0.000487     -0.004931
      2.89072     -2.89072      5.78145         0.000346      0.000313      0.000358
      2.89072     -0.00000      8.67217         0.000313      0.000358      0.000346
      2.89072      2.89072     11.56289        -0.004797     -0.004797      0.000235
      2.89072      2.89072      2.89072        -0.000512     -0.000512     -0.000512
      2.89072      5.78145      5.78145        -0.024139     -0.002568     -0.002568
     -2.89072      2.89072      2.89072        -0.000535     -0.000488     -0.000488
     -2.89072      5.78145      5.78145        -0.022603     -0.002799     -0.002799
      5.78145      2.89072      5.78145        -0.002568     -0.024139     -0.002568
     -0.00000     -0.00000      2.89072        -0.002799     -0.002799     -0.022603
     -0.00000      2.89072      5.78145         0.000789      0.000134      0.000833
     -0.00000      5.78145      8.67217         0.000833      0.000789      0.000134
      2.89072     -2.89072      2.89072        -0.000488     -0.000535     -0.000488
      2.89072     -0.00000      5.78145         0.000134      0.000789      0.000833
      2.89072      2.89072      8.67217        -0.000488     -0.000488     -0.000535
      2.89072      5.78145     11.56289         0.000134      0.000833      0.000789
      5.78145     -2.89072      5.78145        -0.002799     -0.022603     -0.002799
      5.78145      0.00000      8.67217         0.000789      0.000833      0.000134
      5.78145      2.89072     11.56289         0.000833      0.000134      0.000789
     -0.00000     -0.00000      8.67217        -0.002568     -0.002568     -0.024139
 -----------------------------------------------------------------------------------
    total drift:                               -0.000306     -0.000306     -0.000308
```

## Frequencies at the wave vectors that the supercell holds, in THz

(0.500, −0.250, −0.250): 1.93 2.61 3.30 4.46 4.96 5.05

(0.000, 0.500, 0.500): 1.94 1.94 2.51 4.84 4.84 5.27
